# A search under pressure: Sr2SnB12O21

DFT here is VASP in r²SCAN+rVV10.

S1 at 5 GPa, as DFT relaxed it:
P1; a 6.073, b 6.127, c 8.545, α 78.5, β 71.2, γ 88.9
Sr 0.362 0.807 0.390
Sr 0.695 0.472 0.723
Sn 0.007 0.154 0.042
B 0.845 0.626 0.327
B 0.494 0.000 0.701
B 0.866 0.001 0.436
B 0.231 0.611 0.081
B 0.507 0.959 0.994
B 0.160 0.335 0.367
B 0.528 0.333 0.105
B 0.893 0.941 0.746
B 0.179 0.295 0.659
B 0.830 0.670 0.033
B 0.197 0.668 0.773
B 0.563 0.277 0.413
O 0.663 0.465 0.443
O 0.062 0.499 0.251
O 0.771 0.739 0.189
O 0.092 0.685 0.959
O 0.895 0.772 0.423
O 0.426 0.778 0.704
O 0.042 0.774 0.687
O 0.335 0.796 0.110
O 0.728 0.831 0.916
O 0.443 0.076 0.854
O 0.756 0.016 0.626
O 0.569 0.107 0.087
O 0.113 0.415 0.520
O 0.707 0.106 0.355
O 0.993 0.135 0.775
O 0.092 0.113 0.378
O 0.393 0.166 0.584
O 0.426 0.350 0.290
O 0.224 0.437 0.761
O 0.763 0.445 0.034
O 0.379 0.443 0.018
Sr has 10 O at 2.46–2.82 Å; Sn has 6 O at 2.30–2.71 Å; B has 4 O at 1.41–1.56 Å.

VASP's OSZICAR for S1 at 5 GPa, and the stress from its OUTCAR, to which the script adds a correction for the finite basis (the Pulay stress):
       N       E                     dE             d eps       ncg     rms          rms(c)
DAV:   1    -0.369564027345E+03   -0.36956E+03   -0.92484E+00 13360   0.177E+01    0.182E+01
DAV:   2    -0.369445934602E+03    0.11809E+00   -0.45772E-01 13032   0.486E+00    0.109E+01
DAV:   3    -0.369450717465E+03   -0.47829E-02   -0.35403E-01 13432   0.560E+00    0.159E+00
DAV:   4    -0.369439216801E+03    0.11501E-01   -0.80132E-02 13784   0.230E+00    0.125E+00
DAV:   5    -0.369439976032E+03   -0.75923E-03   -0.74037E-03 12696   0.519E-01    0.415E-01
DAV:   6    -0.369439816182E+03    0.15985E-03   -0.60512E-04 13520   0.381E-01    0.113E-01
DAV:   7    -0.369439774982E+03    0.41200E-04   -0.16137E-04 11296   0.218E-01    0.936E-02
DAV:   8    -0.369439778398E+03   -0.34168E-05   -0.49128E-05  8448   0.438E-02
   1 F= -.36943978E+03 E0= -.36943978E+03  d E =-.165936E-12
  in kB      47.25725    47.32883    47.69401    -0.18475     0.03619    -0.06639
  external pressure =       47.43 kB  Pullay stress =        0.00 kB

S132 at 5 GPa, as DFT relaxed it:
C2; a 16.635, b 5.977, c 6.166, α 90.0, β 99.1, γ 90.0
Sr 4c 0.168 0.417 0.336
Sn 2a 0.000 0.848 0.000
B 4c 0.265 0.417 0.777
B 4c 0.401 0.420 0.556
B 4c 0.165 0.101 0.836
B 4c 0.168 0.737 0.832
B 2b 0.000 0.598 0.500
B 2b 0.000 0.231 0.500
B 4c 0.431 0.913 0.111
O 4c 0.219 0.621 0.710
O 4c 0.332 0.411 0.661
O 4c 0.216 0.218 0.712
O 4c 0.286 0.419 0.023
O 4c 0.047 0.417 0.644
O 4c 0.053 0.121 0.382
O 4c 0.118 0.616 0.956
O 4c 0.051 0.715 0.378
O 4c 0.115 0.217 0.960
O 4c 0.120 0.916 0.692
O 2a 0.000 0.447 0.000
Sr has 13 O at 2.62–3.11 Å; Sn has 5 O at 2.39–2.48 Å; B has 4 O at 1.40–1.55 Å.

VASP's OSZICAR for S132 at 5 GPa, and the stress from its OUTCAR, to which the script adds a correction for the finite basis (the Pulay stress):
       N       E                     dE             d eps       ncg     rms          rms(c)
DAV:   1    -0.368118544080E+03   -0.36812E+03   -0.89662E+00 13160   0.179E+01    0.171E+01
DAV:   2    -0.368019769660E+03    0.98774E-01   -0.50859E-01 13064   0.504E+00    0.103E+01
DAV:   3    -0.368019645496E+03    0.12416E-03   -0.33548E-01 13376   0.577E+00    0.186E+00
DAV:   4    -0.368009531262E+03    0.10114E-01   -0.69537E-02 13680   0.202E+00    0.104E+00
DAV:   5    -0.368010109653E+03   -0.57839E-03   -0.82165E-03 13304   0.808E-01    0.574E-01
DAV:   6    -0.368009937426E+03    0.17223E-03   -0.16175E-03 13872   0.441E-01    0.209E-01
DAV:   7    -0.368009907493E+03    0.29934E-04   -0.15917E-04 12229   0.208E-01    0.538E-02
DAV:   8    -0.368009882207E+03    0.25285E-04   -0.55806E-05  8536   0.665E-02    0.196E-02
DAV:   9    -0.368009868981E+03    0.13226E-04   -0.95499E-06  6442   0.561E-02    0.417E-03
DAV:  10    -0.368009864953E+03    0.40285E-05   -0.43125E-06  5720   0.299E-02
   1 F= -.36800986E+03 E0= -.36800986E+03  d E =-.245701E-26
  in kB      46.98239    48.03941    47.47780    -0.00000    -0.00000     0.57868
  external pressure =       47.50 kB  Pullay stress =        0.00 kB

P1 at 5 GPa, as DFT relaxed it:
P1; a 6.089, b 6.357, c 8.581, α 111.4, β 101.2, γ 90.5
Sr 0.001 0.004 0.001
Sr 0.339 0.669 0.337
Sn 0.707 0.352 0.701
B 0.542 0.275 0.045
B 0.451 0.729 0.952
B 0.834 0.623 0.082
B 0.167 0.378 0.915
B 0.213 0.603 0.706
B 0.124 0.056 0.616
B 0.501 0.954 0.744
B 0.829 0.711 0.582
B 0.877 0.937 0.374
B 0.787 0.396 0.288
B 0.171 0.288 0.412
B 0.495 0.045 0.249
O 0.314 0.319 0.044
O 0.378 0.843 0.103
O 0.301 0.509 0.847
O 0.611 0.159 0.891
O 0.697 0.492 0.148
O 0.982 0.490 0.981
O 0.680 0.694 0.958
O 0.985 0.642 0.706
O 0.056 0.174 0.771
O 0.966 0.841 0.513
O 0.283 0.490 0.555
O 0.364 0.823 0.814
O 0.674 0.838 0.672
O 0.348 0.012 0.617
O 0.650 0.972 0.368
O 0.712 0.515 0.437
O 0.632 0.177 0.180
O 0.955 0.817 0.223
O 0.034 0.154 0.480
O 0.325 0.164 0.323
O 0.013 0.357 0.288
Sr has 11 or 12 O at 2.58–3.00 Å; Sn has 9 O at 2.48–2.95 Å; B has 4 O at 1.39–1.55 Å.

VASP's OSZICAR for P1 at 5 GPa, and the stress from its OUTCAR, to which the script adds a correction for the finite basis (the Pulay stress):
       N       E                     dE             d eps       ncg     rms          rms(c)
DAV:   1    -0.368030690424E+03   -0.36803E+03   -0.88328E+00 13008   0.174E+01    0.170E+01
DAV:   2    -0.367940915863E+03    0.89775E-01   -0.41238E-01 12832   0.468E+00    0.102E+01
DAV:   3    -0.367946408955E+03   -0.54931E-02   -0.31547E-01 13144   0.483E+00    0.188E+00
DAV:   4    -0.367936027790E+03    0.10381E-01   -0.59854E-02 13464   0.174E+00    0.102E+00
DAV:   5    -0.367936824040E+03   -0.79625E-03   -0.59907E-03 12760   0.495E-01    0.506E-01
DAV:   6    -0.367936616408E+03    0.20763E-03   -0.10656E-03 13656   0.349E-01    0.185E-01
DAV:   7    -0.367936585537E+03    0.30870E-04   -0.15967E-04 11656   0.197E-01    0.228E-02
DAV:   8    -0.367936579160E+03    0.63770E-05   -0.20578E-05  7408   0.628E-02
   1 F= -.36793658E+03 E0= -.36793658E+03  d E =-.213632E-28
  in kB      47.32404    47.62560    47.58557     0.12003    -0.14306     0.34030
  external pressure =       47.51 kB  Pullay stress =        0.00 kB

SnB4O7 at 5 GPa, as DFT relaxed it:
Pmn21; a 10.710, b 4.394, c 4.184, α 90.0, β 90.0, γ 90.0
Sn 2a 0.000 0.681 0.408
B 4b 0.378 0.828 0.444
B 4b 0.749 0.677 0.971
O 2a 0.000 0.275 0.055
O 4b 0.278 0.633 0.614
O 4b 0.359 0.144 0.527
O 4b 0.363 0.779 0.109
Sn has 5 O at 2.32–2.63 Å; B has 4 O at 1.41–1.55 Å.

VASP's OSZICAR for SnB4O7 at 5 GPa, and the stress from its OUTCAR, to which the script adds a correction for the finite basis (the Pulay stress):
       N       E                     dE             d eps       ncg     rms          rms(c)
DAV:   1    -0.245597655610E+03   -0.24560E+03   -0.46342E+00  8856   0.347E+01    0.170E+00
DAV:   2    -0.245603819846E+03   -0.61642E-02   -0.34052E-01  9240   0.620E+00    0.948E-01
DAV:   3    -0.245615903521E+03   -0.12084E-01   -0.93318E-02  9008   0.556E+00    0.433E-01
DAV:   4    -0.245616586458E+03   -0.68294E-03   -0.17808E-02  9344   0.124E+00    0.383E-01
DAV:   5    -0.245617602310E+03   -0.10159E-02   -0.18068E-03  7248   0.210E-01    0.259E-01
DAV:   6    -0.245616140709E+03    0.14616E-02   -0.56884E-03  9088   0.213E+00    0.147E-01
DAV:   7    -0.245616197990E+03   -0.57282E-04   -0.89996E-04  8760   0.322E-01    0.126E-01
DAV:   8    -0.245616186759E+03    0.11232E-04   -0.30226E-05  5976   0.366E-01    0.562E-02
DAV:   9    -0.245616158334E+03    0.28425E-04   -0.45270E-04  8512   0.619E-01    0.888E-02
DAV:  10    -0.245616066865E+03    0.91469E-04   -0.10010E-04  7904   0.466E-01    0.817E-03
DAV:  11    -0.245616057191E+03    0.96740E-05   -0.21500E-05  4544   0.440E-02    0.318E-03
DAV:  12    -0.245616034412E+03    0.22778E-04   -0.30329E-06  3760   0.755E-02    0.368E-03
DAV:  13    -0.245616042159E+03   -0.77464E-05   -0.14043E-06  3672   0.630E-02    0.337E-03
DAV:  14    -0.245616039148E+03    0.30103E-05   -0.12634E-06  3608   0.315E-02
   1 F= -.24561604E+03 E0= -.24561604E+03  d E =-.332713E-15
  in kB      46.55409    46.68083    46.94655     0.00000     0.00000     0.00000
  external pressure =       46.73 kB  Pullay stress =        0.00 kB

SrB4O7 at 5 GPa, as DFT relaxed it:
Pmn21; a 10.563, b 4.377, c 4.189, α 90.0, β 90.0, γ 90.0
Sr 2a 0.000 0.208 0.509
B 4b 0.749 0.180 0.992
B 4b 0.879 0.673 0.970
O 4b 0.861 0.354 0.045
O 4b 0.365 0.280 0.129
O 4b 0.275 0.136 0.633
O 2a 0.000 0.782 0.076
Sr has 11 O at 2.52–2.97 Å; B has 4 O at 1.41–1.54 Å.

VASP's OSZICAR for SrB4O7 at 5 GPa, and the stress from its OUTCAR, to which the script adds a correction for the finite basis (the Pulay stress):
       N       E                     dE             d eps       ncg     rms          rms(c)
DAV:   1    -0.247066646230E+03   -0.24707E+03   -0.50663E+00  6304   0.171E+01    0.144E+01
DAV:   2    -0.247034821167E+03    0.31825E-01   -0.14526E-01  7200   0.273E+00    0.891E+00
DAV:   3    -0.247037819571E+03   -0.29984E-02   -0.12802E-01  6848   0.177E+00    0.228E+00
DAV:   4    -0.247033063510E+03    0.47561E-02   -0.96741E-03  7136   0.755E-01    0.620E-01
DAV:   5    -0.247032204008E+03    0.85950E-03   -0.76457E-03  6880   0.625E-01    0.291E-01
DAV:   6    -0.247032148720E+03    0.55288E-04   -0.56239E-04  7200   0.204E-01    0.147E-01
DAV:   7    -0.247032148218E+03    0.50195E-06   -0.99202E-05  7072   0.681E-02    0.459E-02
DAV:   8    -0.247032149902E+03   -0.16843E-05   -0.70258E-06  3928   0.249E-02
   1 F= -.24703215E+03 E0= -.24703215E+03  d E =-.478043E-12
  in kB      47.74093    48.14888    48.46584     0.00000     0.00000     0.00000
  external pressure =       48.12 kB  Pullay stress =        0.00 kB
